# A comparison of methods: V2CrGeF20 (part 2 of 2)

The nominal charges in V2CrGeF20 are V +5, Cr +6, Ge +4 and F -1.

VASP's OUTCAR for polymorph F3-16, relaxed in r2SCAN+D3(BJ)
  FREE ENERGIE OF THE ION-ELECTRON SYSTEM (eV)
  ---------------------------------------------------
  free  energy   TOTEN  =      -376.13381428 eV
  energy  without entropy=     -376.13381428  energy(sigma->0) =     -376.13381428
 Edisp (eV)   -1.73290
  in kB      -6.89352    -6.85858    -6.99474     0.03415     0.07260    -0.03049
  external pressure =       -6.92 kB  Pullay stress =        0.00 kB
 VOLUME and BASIS-vectors are now :
 -----------------------------------------------------------------------------
  energy-cutoff  :      600.00
  volume of cell :      681.21
      direct lattice vectors                 reciprocal lattice vectors
     5.399344626 -0.000016154 -0.004319852     0.185175944 -0.000377334 -0.039643905
     0.036926596 10.726264092  0.070389938    -0.000028643  0.093466433 -0.036149870
     2.533435200  4.560861109 11.790218134     0.000068018 -0.000558151  0.085017369
  length of vectors
     5.399346354 10.726558613 12.892982262     0.189372416  0.100213712  0.085019229

VASP's OUTCAR for polymorph F3-16, relaxed in r2SCAN+D4
  FREE ENERGIE OF THE ION-ELECTRON SYSTEM (eV)
  ---------------------------------------------------
  free  energy   TOTEN  =      -376.05772560 eV
  energy  without entropy=     -376.05772560  energy(sigma->0) =     -376.05772560
  Edisp (eV):   -1.65264
  in kB      -7.09119    -6.83248    -7.09381     0.01775     0.18504     0.03243
  external pressure =       -7.01 kB  Pullay stress =        0.00 kB
 VOLUME and BASIS-vectors are now :
 -----------------------------------------------------------------------------
  energy-cutoff  :      600.00
  volume of cell :      682.93
      direct lattice vectors                 reciprocal lattice vectors
     5.403224680 -0.000810346 -0.004149582     0.185044164 -0.000352872 -0.039648028
     0.035407747 10.745117759  0.069621227    -0.000013763  0.093299733 -0.036140335
     2.534980234  4.567524823 11.790537193     0.000065206 -0.000551044  0.085013227
  length of vectors
     5.403226334 10.745401643 12.895936379     0.189244374  0.100054806  0.085015038

VASP's OUTCAR for polymorph F3-16, relaxed in r2SCAN+rVV10
  FREE ENERGIE OF THE ION-ELECTRON SYSTEM (eV)
  ---------------------------------------------------
  free  energy   TOTEN  =      -360.78552154 eV
  energy  without entropy=     -360.78552154  energy(sigma->0) =     -360.78552154
  in kB      -6.86763    -6.78482    -6.55841    -0.19088    -0.02870    -0.06823
  external pressure =       -6.74 kB  Pullay stress =        0.00 kB
 VOLUME and BASIS-vectors are now :
 -----------------------------------------------------------------------------
  energy-cutoff  :      600.00
  volume of cell :      649.14
      direct lattice vectors                 reciprocal lattice vectors
     5.384669035  0.026124518 -0.003322498     0.185734813  0.000547613  0.040572264
    -0.014025116 10.477859071 -0.077216846    -0.000442326  0.095701310  0.035627460
    -2.507811784 -4.307149279 11.538587135     0.000050522  0.000640596  0.086915827
  length of vectors
     5.384733433 10.478152979 12.568995502     0.190115305  0.102118815  0.086918202

VASP's OUTCAR for polymorph F2-16, relaxed in r2SCAN+D3(BJ)
  FREE ENERGIE OF THE ION-ELECTRON SYSTEM (eV)
  ---------------------------------------------------
  free  energy   TOTEN  =      -376.39137083 eV
  energy  without entropy=     -376.39137083  energy(sigma->0) =     -376.39137083
 Edisp (eV)   -1.80516
  in kB      -5.45263    -5.53171    -5.71649    -0.03012    -0.11323    -0.05088
  external pressure =       -5.57 kB  Pullay stress =        0.00 kB
 VOLUME and BASIS-vectors are now :
 -----------------------------------------------------------------------------
  energy-cutoff  :      600.00
  volume of cell :      650.08
      direct lattice vectors                 reciprocal lattice vectors
     5.404645170  0.000813675  0.002359043     0.185046528  0.000012275 -0.046983452
     0.002997859 11.287046721  0.014756084     0.000002271  0.088643908 -0.035777642
     2.707168201  4.303807949 10.663433285    -0.000040940 -0.000122668  0.093838330
  length of vectors
     5.404645746 11.287056764 11.813565590     0.190917947  0.095591747  0.093838419

VASP's OUTCAR for polymorph F2-16, relaxed in r2SCAN+D4
  FREE ENERGIE OF THE ION-ELECTRON SYSTEM (eV)
  ---------------------------------------------------
  free  energy   TOTEN  =      -376.29703051 eV
  energy  without entropy=     -376.29703051  energy(sigma->0) =     -376.29703051
  Edisp (eV):   -1.68939
  in kB      -6.17731    -6.15079    -6.35935    -0.04042     0.00211    -0.07528
  external pressure =       -6.23 kB  Pullay stress =        0.00 kB
 VOLUME and BASIS-vectors are now :
 -----------------------------------------------------------------------------
  energy-cutoff  :      600.00
  volume of cell :      656.77
      direct lattice vectors                 reciprocal lattice vectors
     5.410696299  0.001429630  0.002468310     0.184840449 -0.000024612 -0.046793468
     0.004275089 11.343494690  0.010920769    -0.000007062  0.088190530 -0.035599767
     2.710892144  4.321941020 10.706112764    -0.000042608 -0.000089953  0.093451685
  length of vectors
     5.410697051 11.343500752 11.859551464     0.190671500  0.095104748  0.093451738

VASP's OUTCAR for polymorph F2-16, relaxed in r2SCAN+rVV10
  FREE ENERGIE OF THE ION-ELECTRON SYSTEM (eV)
  ---------------------------------------------------
  free  energy   TOTEN  =      -361.10701204 eV
  energy  without entropy=     -361.10701204  energy(sigma->0) =     -361.10701204
  in kB      -7.59505    -7.20355    -7.53754     0.09285    -0.18896    -0.04947
  external pressure =       -7.45 kB  Pullay stress =        0.00 kB
 VOLUME and BASIS-vectors are now :
 -----------------------------------------------------------------------------
  energy-cutoff  :      600.00
  volume of cell :      638.82
      direct lattice vectors                 reciprocal lattice vectors
     5.399842172  0.022225413 -0.050138610     0.185611921  0.000357564  0.045534273
    -0.043875707 11.184230881  0.091025438    -0.000026427  0.089113166  0.036655890
    -2.583779958 -4.347171472 10.566430968     0.000880972 -0.000765976  0.094539624
  length of vectors
     5.400120677 11.184687349 11.714234166     0.191115889  0.096357726  0.094546831

VASP's OUTCAR for polymorph S492, relaxed in r2SCAN+D3(BJ)
  FREE ENERGIE OF THE ION-ELECTRON SYSTEM (eV)
  ---------------------------------------------------
  free  energy   TOTEN  =      -188.84292251 eV
  energy  without entropy=     -188.84292251  energy(sigma->0) =     -188.84292251
 Edisp (eV)   -0.99113
  in kB      -6.91586    -7.19727    -7.64906    -0.11164     0.25816     0.02474
  external pressure =       -7.25 kB  Pullay stress =        0.00 kB
 VOLUME and BASIS-vectors are now :
 -----------------------------------------------------------------------------
  energy-cutoff  :      600.00
  volume of cell :      299.03
      direct lattice vectors                 reciprocal lattice vectors
     4.850221741 -0.002205651 -0.002251722     0.206179256  0.003008085  0.003764643
    -0.076927805  5.286502141 -0.010977823     0.000100476  0.189226978  0.031071455
    -0.185071444 -1.915558254 11.666460159     0.000039889  0.000178638  0.085745767
  length of vectors
     4.850222765  5.287073225 11.824123964     0.206235562  0.191761036  0.085745962

VASP's OUTCAR for polymorph S492, relaxed in r2SCAN+D4
  FREE ENERGIE OF THE ION-ELECTRON SYSTEM (eV)
  ---------------------------------------------------
  free  energy   TOTEN  =      -188.78238531 eV
  energy  without entropy=     -188.78238531  energy(sigma->0) =     -188.78238531
  Edisp (eV):   -0.92118
  in kB      -7.92504    -7.81144    -8.19470    -0.01387     0.00374    -0.06485
  external pressure =       -7.98 kB  Pullay stress =        0.00 kB
 VOLUME and BASIS-vectors are now :
 -----------------------------------------------------------------------------
  energy-cutoff  :      600.00
  volume of cell :      302.09
      direct lattice vectors                 reciprocal lattice vectors
     4.863935603 -0.003449866 -0.004712096     0.205600727  0.003048855  0.003858191
    -0.078489564  5.309370461 -0.012956591     0.000163723  0.188424433  0.031047547
    -0.191015180 -1.928152391 11.702769815     0.000082966  0.000209840  0.085485784
  length of vectors
     4.863939109  5.309966401 11.862085811     0.205659525  0.190965296  0.085486082

VASP's OUTCAR for polymorph S492, relaxed in r2SCAN+rVV10
  FREE ENERGIE OF THE ION-ELECTRON SYSTEM (eV)
  ---------------------------------------------------
  free  energy   TOTEN  =      -181.26638157 eV
  energy  without entropy=     -181.26638157  energy(sigma->0) =     -181.26638157
  in kB      -8.58630    -8.50914    -8.43667    -0.53182     0.08795    -0.18118
  external pressure =       -8.51 kB  Pullay stress =        0.00 kB
 VOLUME and BASIS-vectors are now :
 -----------------------------------------------------------------------------
  energy-cutoff  :      600.00
  volume of cell :      289.81
      direct lattice vectors                 reciprocal lattice vectors
     4.805695775  0.006140728  0.005975477     0.208077393  0.003214587  0.003951789
    -0.080510022  5.218125207 -0.005517271    -0.000283157  0.191667861  0.030757103
    -0.190857105 -1.855066736 11.558391143    -0.000107707  0.000089829  0.086529870
  length of vectors
     4.805703414  5.218749177 11.707865085     0.208139740  0.194120191  0.086529984

VASP's OUTCAR for CrF5, relaxed in r2SCAN+D3(BJ)
  FREE ENERGIE OF THE ION-ELECTRON SYSTEM (eV)
  ---------------------------------------------------
  free  energy   TOTEN  =      -188.35731878 eV
  energy  without entropy=     -188.35731878  energy(sigma->0) =     -188.35731878
 Edisp (eV)   -0.99614
  in kB      -7.86149    -8.05221    -7.99156     0.00000     0.00000     0.00000
  external pressure =       -7.97 kB  Pullay stress =        0.00 kB
 VOLUME and BASIS-vectors are now :
 -----------------------------------------------------------------------------
  energy-cutoff  :      600.00
  volume of cell :      315.86
      direct lattice vectors                 reciprocal lattice vectors
     0.000000000  0.000000000  5.514429639     0.000000000  0.000000000  0.181342417
     7.595948084  0.000000000  0.000000000     0.131649136  0.000000000  0.000000000
     0.000000000  7.540761129  0.000000000     0.000000000  0.132612608  0.000000000
  length of vectors
     5.514429639  7.595948084  7.540761129     0.181342417  0.131649136  0.132612608

VASP's OUTCAR for CrF5, relaxed in r2SCAN+D4
  FREE ENERGIE OF THE ION-ELECTRON SYSTEM (eV)
  ---------------------------------------------------
  free  energy   TOTEN  =      -188.32630382 eV
  energy  without entropy=     -188.32630382  energy(sigma->0) =     -188.32630382
  Edisp (eV):   -0.95893
  in kB      -8.67175    -8.61481    -8.67561     0.00000    -0.00000     0.00000
  external pressure =       -8.65 kB  Pullay stress =        0.00 kB
 VOLUME and BASIS-vectors are now :
 -----------------------------------------------------------------------------
  energy-cutoff  :      600.00
  volume of cell :      317.94
      direct lattice vectors                 reciprocal lattice vectors
     0.000000000  0.000000000  5.517890241     0.000000000  0.000000000  0.181228686
     7.635820089  0.000000000  0.000000000     0.130961703  0.000000000  0.000000000
     0.000000000  7.546031035  0.000000000     0.000000000  0.132519996  0.000000000
  length of vectors
     5.517890241  7.635820089  7.546031035     0.181228686  0.130961703  0.132519996

VASP's OUTCAR for CrF5, relaxed in r2SCAN+rVV10
  FREE ENERGIE OF THE ION-ELECTRON SYSTEM (eV)
  ---------------------------------------------------
  free  energy   TOTEN  =      -180.59578381 eV
  energy  without entropy=     -180.59578381  energy(sigma->0) =     -180.59578381
  in kB      -8.85951    -8.94318    -8.77174     0.00000     0.00000    -0.00000
  external pressure =       -8.86 kB  Pullay stress =        0.00 kB
 VOLUME and BASIS-vectors are now :
 -----------------------------------------------------------------------------
  energy-cutoff  :      600.00
  volume of cell :      307.53
      direct lattice vectors                 reciprocal lattice vectors
     0.000000000  0.000000000  5.492672781     0.000000000  0.000000000  0.182060727
     7.472687458  0.000000000  0.000000000     0.133820664  0.000000000  0.000000000
     0.000000000  7.492456141  0.000000000     0.000000000  0.133467581  0.000000000
  length of vectors
     5.492672781  7.472687458  7.492456141     0.182060727  0.133820664  0.133467581

VASP's OUTCAR for VF5, relaxed in r2SCAN+D3(BJ)
  FREE ENERGIE OF THE ION-ELECTRON SYSTEM (eV)
  ---------------------------------------------------
  free  energy   TOTEN  =      -395.56463643 eV
  energy  without entropy=     -395.56463643  energy(sigma->0) =     -395.56463643
 Edisp (eV)   -1.88022
  in kB      -7.45485    -7.71129    -7.48879     0.00000     0.00000     0.00000
  external pressure =       -7.55 kB  Pullay stress =        0.00 kB
 VOLUME and BASIS-vectors are now :
 -----------------------------------------------------------------------------
  energy-cutoff  :      600.00
  volume of cell :      639.42
      direct lattice vectors                 reciprocal lattice vectors
     0.000000000 -5.396122890  0.000000000     0.000000000 -0.185318241  0.000000000
    -7.404690024  0.000000000  0.000000000    -0.135049542  0.000000000  0.000000000
     0.000000000  0.000000000-16.002918315     0.000000000  0.000000000 -0.062488602
  length of vectors
     5.396122890  7.404690024 16.002918315     0.185318241  0.135049542  0.062488602

VASP's OUTCAR for VF5, relaxed in r2SCAN+D4
  FREE ENERGIE OF THE ION-ELECTRON SYSTEM (eV)
  ---------------------------------------------------
  free  energy   TOTEN  =      -395.32707392 eV
  energy  without entropy=     -395.32707392  energy(sigma->0) =     -395.32707392
  Edisp (eV):   -1.62776
  in kB      -7.58212    -7.81623    -7.29294     0.00000     0.00000     0.00000
  external pressure =       -7.56 kB  Pullay stress =        0.00 kB
 VOLUME and BASIS-vectors are now :
 -----------------------------------------------------------------------------
  energy-cutoff  :      600.00
  volume of cell :      644.37
      direct lattice vectors                 reciprocal lattice vectors
     0.000000000 -5.403690791  0.000000000    -0.000000000 -0.185058701 -0.000000000
    -7.420465519  0.000000000  0.000000000    -0.134762435 -0.000000000 -0.000000000
     0.000000000  0.000000000-16.069947694    -0.000000000 -0.000000000 -0.062227956
  length of vectors
     5.403690791  7.420465519 16.069947694     0.185058701  0.134762435  0.062227956

VASP's OUTCAR for VF5, relaxed in r2SCAN+rVV10
  FREE ENERGIE OF THE ION-ELECTRON SYSTEM (eV)
  ---------------------------------------------------
  free  energy   TOTEN  =      -380.44931933 eV
  energy  without entropy=     -380.44931933  energy(sigma->0) =     -380.44931933
  in kB      -7.58491    -8.01444    -8.64902     0.00000     0.00000     0.00000
  external pressure =       -8.08 kB  Pullay stress =        0.00 kB
 VOLUME and BASIS-vectors are now :
 -----------------------------------------------------------------------------
  energy-cutoff  :      600.00
  volume of cell :      619.77
      direct lattice vectors                 reciprocal lattice vectors
     0.000000000 -5.364053699  0.000000000    -0.000000000 -0.186426172 -0.000000000
    -7.328470759  0.000000000  0.000000000    -0.136454116 -0.000000000 -0.000000000
     0.000000000  0.000000000-15.766183731    -0.000000000 -0.000000000 -0.063426890
  length of vectors
     5.364053699  7.328470759 15.766183731     0.186426172  0.136454116  0.063426890

VASP's OUTCAR for GeF4, relaxed in r2SCAN+D3(BJ)
  FREE ENERGIE OF THE ION-ELECTRON SYSTEM (eV)
  ---------------------------------------------------
  free  energy   TOTEN  =       -38.99987092 eV
  energy  without entropy=      -38.99987092  energy(sigma->0) =      -38.99987092
 Edisp (eV)   -0.17212
  in kB      -3.91700    -3.91700    -3.91700    -0.00000    -0.00000    -0.00000
  external pressure =       -3.92 kB  Pullay stress =        0.00 kB
 VOLUME and BASIS-vectors are now :
 -----------------------------------------------------------------------------
  energy-cutoff  :      600.00
  volume of cell :       76.23
      direct lattice vectors                 reciprocal lattice vectors
    -2.671072030  2.671072030  2.671072030    -0.000000000  0.187190759  0.187190759
     2.671072030 -2.671072030  2.671072030     0.187190759 -0.000000000  0.187190759
     2.671072030  2.671072030 -2.671072030     0.187190759  0.187190759 -0.000000000
  length of vectors
     4.626432467  4.626432467  4.626432467     0.264727710  0.264727710  0.264727710

VASP's OUTCAR for GeF4, relaxed in r2SCAN+D4
  FREE ENERGIE OF THE ION-ELECTRON SYSTEM (eV)
  ---------------------------------------------------
  free  energy   TOTEN  =       -39.02900837 eV
  energy  without entropy=      -39.02900837  energy(sigma->0) =      -39.02900837
  Edisp (eV):   -0.20349
  in kB      -3.42862    -3.42862    -3.42862    -0.00000    -0.00000    -0.00000
  external pressure =       -3.43 kB  Pullay stress =        0.00 kB
 VOLUME and BASIS-vectors are now :
 -----------------------------------------------------------------------------
  energy-cutoff  :      600.00
  volume of cell :       75.37
      direct lattice vectors                 reciprocal lattice vectors
    -2.661012210  2.661012210  2.661012210    -0.000000000  0.187898424  0.187898424
     2.661012210 -2.661012210  2.661012210     0.187898424 -0.000000000  0.187898424
     2.661012210  2.661012210 -2.661012210     0.187898424  0.187898424 -0.000000000
  length of vectors
     4.609008347  4.609008347  4.609008347     0.265728499  0.265728499  0.265728499

VASP's OUTCAR for GeF4, relaxed in r2SCAN+rVV10
  FREE ENERGIE OF THE ION-ELECTRON SYSTEM (eV)
  ---------------------------------------------------
  free  energy   TOTEN  =       -37.30970179 eV
  energy  without entropy=      -37.30970179  energy(sigma->0) =      -37.30970179
  in kB      -2.66598    -2.66598    -2.66598     0.00000    -0.00000    -0.00000
  external pressure =       -2.67 kB  Pullay stress =        0.00 kB
 VOLUME and BASIS-vectors are now :
 -----------------------------------------------------------------------------
  energy-cutoff  :      600.00
  volume of cell :       72.60
      direct lattice vectors                 reciprocal lattice vectors
    -2.627961337  2.627961337  2.627961337     0.000000000  0.190261551  0.190261551
     2.627961337 -2.627961337  2.627961337     0.190261551 -0.000000000  0.190261551
     2.627961337  2.627961337 -2.627961337     0.190261551  0.190261551 -0.000000000
  length of vectors
     4.551762556  4.551762556  4.551762556     0.269070466  0.269070466  0.269070466

VASP's OUTCAR for F, relaxed in r2SCAN+D3(BJ)
  FREE ENERGIE OF THE ION-ELECTRON SYSTEM (eV)
  ---------------------------------------------------
  free  energy   TOTEN  =       -12.63820909 eV
  energy  without entropy=      -12.63820909  energy(sigma->0) =      -12.63820909
 Edisp (eV)   -0.06789
  in kB      -1.98599    -3.37626    -4.16631     0.00000    -0.00000     0.00000
  external pressure =       -3.18 kB  Pullay stress =        0.00 kB
 VOLUME and BASIS-vectors are now :
 -----------------------------------------------------------------------------
  energy-cutoff  :      600.00
  volume of cell :       55.00
      direct lattice vectors                 reciprocal lattice vectors
     2.507180492 -1.698836525  0.000000000     0.199427206 -0.294319078  0.000000000
     2.507180492  1.698836525  0.000000000     0.199427206  0.294319078 -0.000000000
     0.000000000  0.000000000  6.456130757    -0.000000000  0.000000000  0.154891535
  length of vectors
     3.028530924  3.028530924  6.456130757     0.355520647  0.355520647  0.154891535

VASP's OUTCAR for F, relaxed in r2SCAN+D4
  FREE ENERGIE OF THE ION-ELECTRON SYSTEM (eV)
  ---------------------------------------------------
  free  energy   TOTEN  =       -12.64962656 eV
  energy  without entropy=      -12.64962656  energy(sigma->0) =      -12.64962656
  Edisp (eV):   -0.07644
  in kB      -3.62774    -4.10663    -4.80417     0.00000     0.00000     0.00000
  external pressure =       -4.18 kB  Pullay stress =        0.00 kB
 VOLUME and BASIS-vectors are now :
 -----------------------------------------------------------------------------
  energy-cutoff  :      600.00
  volume of cell :       56.32
      direct lattice vectors                 reciprocal lattice vectors
     2.570024041 -1.693712750  0.000000000     0.194550709 -0.295209444  0.000000000
     2.570024041  1.693712750  0.000000000     0.194550709  0.295209444 -0.000000000
     0.000000000  0.000000000  6.469238114    -0.000000000  0.000000000  0.154577708
  length of vectors
     3.077935420  3.077935420  6.469238114     0.353551403  0.353551403  0.154577708

VASP's OUTCAR for F, relaxed in r2SCAN+rVV10
  FREE ENERGIE OF THE ION-ELECTRON SYSTEM (eV)
  ---------------------------------------------------
  free  energy   TOTEN  =       -11.53580654 eV
  energy  without entropy=      -11.53580654  energy(sigma->0) =      -11.53580654
  in kB      -3.74670    -5.52498    -6.78231     0.00000     0.00000     0.00000
  external pressure =       -5.35 kB  Pullay stress =        0.00 kB
 VOLUME and BASIS-vectors are now :
 -----------------------------------------------------------------------------
  energy-cutoff  :      600.00
  volume of cell :       51.94
      direct lattice vectors                 reciprocal lattice vectors
     2.440188788 -1.662738223  0.000000000     0.204902179 -0.300708791  0.000000000
     2.440188788  1.662738223  0.000000000     0.204902179  0.300708791 -0.000000000
     0.000000000  0.000000000  6.400390732    -0.000000000  0.000000000  0.156240461
  length of vectors
     2.952832491  2.952832491  6.400390732     0.363882783  0.363882783  0.156240461

VASP's OUTCAR for F2 gas, relaxed in r2SCAN+D3(BJ)
  FREE ENERGIE OF THE ION-ELECTRON SYSTEM (eV)
  ---------------------------------------------------
  free  energy   TOTEN  =        -6.18932598 eV
  energy  without entropy=       -6.18932598  energy(sigma->0) =       -6.18932598
 Edisp (eV)   -0.00110
  in kB      -0.06506    -0.04930    -0.07757    -0.00098    -0.00220    -0.00186
  external pressure =       -0.06 kB  Pullay stress =        0.00 kB
 VOLUME and BASIS-vectors are now :
 -----------------------------------------------------------------------------
  energy-cutoff  :      600.00
  volume of cell :     1742.29
      direct lattice vectors                 reciprocal lattice vectors
    11.418640000 -0.000000000 -0.000000000     0.087576104 -0.000000000 -0.000000000
     0.000000000 11.924200000  0.000000000     0.000000000  0.083863068 -0.000000000
     0.000000000  0.000000000 12.796060000     0.000000000 -0.000000000  0.078149055
  length of vectors
    11.418640000 11.924200000 12.796060000     0.087576104  0.083863068  0.078149055

VASP's OUTCAR for F2 gas, relaxed in r2SCAN+D4
  FREE ENERGIE OF THE ION-ELECTRON SYSTEM (eV)
  ---------------------------------------------------
  free  energy   TOTEN  =        -6.18947214 eV
  energy  without entropy=       -6.18947214  energy(sigma->0) =       -6.18947214
  Edisp (eV):   -0.00125
  in kB      -0.06507    -0.04931    -0.07761    -0.00099    -0.00219    -0.00185
  external pressure =       -0.06 kB  Pullay stress =        0.00 kB
 VOLUME and BASIS-vectors are now :
 -----------------------------------------------------------------------------
  energy-cutoff  :      600.00
  volume of cell :     1742.29
      direct lattice vectors                 reciprocal lattice vectors
    11.418640000 -0.000000000 -0.000000000     0.087576104 -0.000000000 -0.000000000
     0.000000000 11.924200000  0.000000000     0.000000000  0.083863068 -0.000000000
     0.000000000  0.000000000 12.796060000     0.000000000 -0.000000000  0.078149055
  length of vectors
    11.418640000 11.924200000 12.796060000     0.087576104  0.083863068  0.078149055

VASP's OUTCAR for F2 gas, relaxed in r2SCAN+rVV10
  FREE ENERGIE OF THE ION-ELECTRON SYSTEM (eV)
  ---------------------------------------------------
  free  energy   TOTEN  =        -5.58025642 eV
  energy  without entropy=       -5.58025642  energy(sigma->0) =       -5.58025642
  in kB      -0.06773    -0.05287    -0.08516    -0.00197     0.00069     0.00017
  external pressure =       -0.07 kB  Pullay stress =        0.00 kB
 VOLUME and BASIS-vectors are now :
 -----------------------------------------------------------------------------
  energy-cutoff  :      600.00
  volume of cell :     1742.29
      direct lattice vectors                 reciprocal lattice vectors
    11.418640000 -0.000000000  0.000000000     0.087576104 -0.000000000 -0.000000000
     0.000000000 11.924200000  0.000000000     0.000000000  0.083863068 -0.000000000
     0.000000000  0.000000000 12.796060000    -0.000000000  0.000000000  0.078149055
  length of vectors
    11.418640000 11.924200000 12.796060000     0.087576104  0.083863068  0.078149055

VASP's OUTCAR for CrF4, relaxed in r2SCAN+D3(BJ)
  FREE ENERGIE OF THE ION-ELECTRON SYSTEM (eV)
  ---------------------------------------------------
  free  energy   TOTEN  =      -344.39380271 eV
  energy  without entropy=     -344.39380271  energy(sigma->0) =     -344.39380271
 Edisp (eV)   -2.13491
  in kB      -9.74179    -9.92930   -10.20188     0.00000    -0.00000     0.09469
  external pressure =       -9.96 kB  Pullay stress =        0.00 kB
 VOLUME and BASIS-vectors are now :
 -----------------------------------------------------------------------------
  energy-cutoff  :      600.00
  volume of cell :      477.86
      direct lattice vectors                 reciprocal lattice vectors
    -1.557550391  0.000000000  6.968770490    -0.000153977 -0.000000000  0.143462921
     7.163933577 -4.784703934  0.007688952     0.069777320 -0.104499674  0.015595533
     7.163933577  4.784703934  0.007688952     0.069777320  0.104499674  0.015595533
  length of vectors
     7.140709024  8.614835759  8.614835759     0.143463004  0.126618628  0.126618628

VASP's OUTCAR for CrF4, relaxed in r2SCAN+D4
  FREE ENERGIE OF THE ION-ELECTRON SYSTEM (eV)
  ---------------------------------------------------
  free  energy   TOTEN  =      -344.24331170 eV
  energy  without entropy=     -344.24331170  energy(sigma->0) =     -344.24331170
  Edisp (eV):   -1.96184
  in kB     -11.69825   -11.40683   -11.58481     0.00000     0.00000    -0.16363
  external pressure =      -11.56 kB  Pullay stress =        0.00 kB
 VOLUME and BASIS-vectors are now :
 -----------------------------------------------------------------------------
  energy-cutoff  :      600.00
  volume of cell :      484.35
      direct lattice vectors                 reciprocal lattice vectors
    -1.560847372 -0.000000000  6.980592914    -0.000291598  0.000000000  0.143189106
     7.210386519 -4.809277233  0.014683603     0.069312849 -0.103965726  0.015498222
     7.210386519  4.809277233  0.014683603     0.069312849  0.103965726  0.015498222
  length of vectors
     7.152965955  8.667123910  8.667123910     0.143189403  0.125910040  0.125910040

VASP's OUTCAR for CrF4, relaxed in r2SCAN+rVV10
  FREE ENERGIE OF THE ION-ELECTRON SYSTEM (eV)
  ---------------------------------------------------
  free  energy   TOTEN  =      -331.10383914 eV
  energy  without entropy=     -331.10383914  energy(sigma->0) =     -331.10383914
  in kB     -11.27508   -10.04967   -11.12152     0.00000     0.00000    -0.35765
  external pressure =      -10.82 kB  Pullay stress =        0.00 kB
 VOLUME and BASIS-vectors are now :
 -----------------------------------------------------------------------------
  energy-cutoff  :      600.00
  volume of cell :      465.46
      direct lattice vectors                 reciprocal lattice vectors
    -1.536959416  0.000000000  6.942036438     0.000224414  0.000000000  0.144099635
     7.084673273 -4.733667831 -0.011033350     0.070599227 -0.105626338  0.015630593
     7.084673273  4.733667831 -0.011033350     0.070599227  0.105626338  0.015630593
  length of vectors
     7.110141641  8.520582624  8.520582624     0.144099810  0.128005819  0.128005819

VASP's OUTCAR for GeF4 gas, relaxed in r2SCAN+D3(BJ)
  FREE ENERGIE OF THE ION-ELECTRON SYSTEM (eV)
  ---------------------------------------------------
  free  energy   TOTEN  =       -38.51884555 eV
  energy  without entropy=      -38.51884555  energy(sigma->0) =      -38.51884555
 Edisp (eV)   -0.01618
  in kB      -0.06859    -0.03717    -0.09575    -0.00341     0.00334    -0.00430
  external pressure =       -0.07 kB  Pullay stress =        0.00 kB
 VOLUME and BASIS-vectors are now :
 -----------------------------------------------------------------------------
  energy-cutoff  :      600.00
  volume of cell :     2654.91
      direct lattice vectors                 reciprocal lattice vectors
    13.476560000  0.000000000  0.000000000     0.074202912 -0.000000000 -0.000000000
     0.000000000 13.906060000  0.000000000     0.000000000  0.071911095 -0.000000000
     0.000000000  0.000000000 14.166630000     0.000000000  0.000000000  0.070588418
  length of vectors
    13.476560000 13.906060000 14.166630000     0.074202912  0.071911095  0.070588418

VASP's OUTCAR for GeF4 gas, relaxed in r2SCAN+D4
  FREE ENERGIE OF THE ION-ELECTRON SYSTEM (eV)
  ---------------------------------------------------
  free  energy   TOTEN  =       -38.52237896 eV
  energy  without entropy=      -38.52237896  energy(sigma->0) =      -38.52237896
  Edisp (eV):   -0.01971
  in kB      -0.07893    -0.04775    -0.10680    -0.00308     0.00290    -0.00433
  external pressure =       -0.08 kB  Pullay stress =        0.00 kB
 VOLUME and BASIS-vectors are now :
 -----------------------------------------------------------------------------
  energy-cutoff  :      600.00
  volume of cell :     2654.91
      direct lattice vectors                 reciprocal lattice vectors
    13.476560000  0.000000000  0.000000000     0.074202912 -0.000000000 -0.000000000
     0.000000000 13.906060000  0.000000000     0.000000000  0.071911095 -0.000000000
     0.000000000  0.000000000 14.166630000     0.000000000  0.000000000  0.070588418
  length of vectors
    13.476560000 13.906060000 14.166630000     0.074202912  0.071911095  0.070588418

VASP's OUTCAR for GeF4 gas, relaxed in r2SCAN+rVV10
  FREE ENERGIE OF THE ION-ELECTRON SYSTEM (eV)
  ---------------------------------------------------
  free  energy   TOTEN  =       -36.74287419 eV
  energy  without entropy=      -36.74287419  energy(sigma->0) =      -36.74287419
  in kB      -0.07026    -0.03882    -0.09405    -0.00342     0.00085     0.00060
  external pressure =       -0.07 kB  Pullay stress =        0.00 kB
 VOLUME and BASIS-vectors are now :
 -----------------------------------------------------------------------------
  energy-cutoff  :      600.00
  volume of cell :     2654.91
      direct lattice vectors                 reciprocal lattice vectors
    13.476560000  0.000000000  0.000000000     0.074202912 -0.000000000 -0.000000000
     0.000000000 13.906060000  0.000000000     0.000000000  0.071911095 -0.000000000
     0.000000000  0.000000000 14.166630000     0.000000000  0.000000000  0.070588418
  length of vectors
    13.476560000 13.906060000 14.166630000     0.074202912  0.071911095  0.070588418

VASP's OUTCAR for CrF5 gas, relaxed in r2SCAN+D3(BJ)
  FREE ENERGIE OF THE ION-ELECTRON SYSTEM (eV)
  ---------------------------------------------------
  free  energy   TOTEN  =       -46.37227068 eV
  energy  without entropy=      -46.37227068  energy(sigma->0) =      -46.37227068
 Edisp (eV)   -0.02475
  in kB      -0.20820    -0.20687    -0.18697     0.00420    -0.00394    -0.00393
  external pressure =       -0.20 kB  Pullay stress =        0.00 kB
 VOLUME and BASIS-vectors are now :
 -----------------------------------------------------------------------------
  energy-cutoff  :      600.00
  volume of cell :     2636.96
      direct lattice vectors                 reciprocal lattice vectors
    13.580010000  0.000000000  0.000000000     0.073637648 -0.000000000 -0.000000000
     0.000000000 13.849870000 -0.000000000     0.000000000  0.072202844 -0.000000000
     0.000000000  0.000000000 14.020290000    -0.000000000  0.000000000  0.071325201
  length of vectors
    13.580010000 13.849870000 14.020290000     0.073637648  0.072202844  0.071325201

VASP's OUTCAR for CrF5 gas, relaxed in r2SCAN+D4
  FREE ENERGIE OF THE ION-ELECTRON SYSTEM (eV)
  ---------------------------------------------------
  free  energy   TOTEN  =       -46.37484257 eV
  energy  without entropy=      -46.37484257  energy(sigma->0) =      -46.37484257
  Edisp (eV):   -0.02750
  in kB      -0.20409    -0.20072    -0.18997    -0.00500     0.01375    -0.00896
  external pressure =       -0.20 kB  Pullay stress =        0.00 kB
 VOLUME and BASIS-vectors are now :
 -----------------------------------------------------------------------------
  energy-cutoff  :      600.00
  volume of cell :     2636.96
      direct lattice vectors                 reciprocal lattice vectors
    13.580010000  0.000000000  0.000000000     0.073637648 -0.000000000 -0.000000000
     0.000000000 13.849870000 -0.000000000     0.000000000  0.072202844 -0.000000000
     0.000000000  0.000000000 14.020290000    -0.000000000  0.000000000  0.071325201
  length of vectors
    13.580010000 13.849870000 14.020290000     0.073637648  0.072202844  0.071325201

VASP's OUTCAR for CrF5 gas, relaxed in r2SCAN+rVV10
  FREE ENERGIE OF THE ION-ELECTRON SYSTEM (eV)
  ---------------------------------------------------
  free  energy   TOTEN  =       -44.34273628 eV
  energy  without entropy=      -44.34273628  energy(sigma->0) =      -44.34273628
  in kB      -0.21215    -0.20072    -0.20710     0.00960     0.00818    -0.00151
  external pressure =       -0.21 kB  Pullay stress =        0.00 kB
 VOLUME and BASIS-vectors are now :
 -----------------------------------------------------------------------------
  energy-cutoff  :      600.00
  volume of cell :     2636.96
      direct lattice vectors                 reciprocal lattice vectors
    13.580010000  0.000000000  0.000000000     0.073637648 -0.000000000 -0.000000000
     0.000000000 13.849870000 -0.000000000     0.000000000  0.072202844 -0.000000000
     0.000000000  0.000000000 14.020290000    -0.000000000  0.000000000  0.071325201
  length of vectors
    13.580010000 13.849870000 14.020290000     0.073637648  0.072202844  0.071325201

VASP's OUTCAR for VF5 gas, relaxed in r2SCAN+D3(BJ)
  FREE ENERGIE OF THE ION-ELECTRON SYSTEM (eV)
  ---------------------------------------------------
  free  energy   TOTEN  =       -48.89090543 eV
  energy  without entropy=      -48.89090543  energy(sigma->0) =      -48.89090543
 Edisp (eV)   -0.02359
  in kB      -0.15856    -0.19476    -0.21800    -0.00493    -0.00486    -0.00408
  external pressure =       -0.19 kB  Pullay stress =        0.00 kB
 VOLUME and BASIS-vectors are now :
 -----------------------------------------------------------------------------
  energy-cutoff  :      600.00
  volume of cell :     2608.67
      direct lattice vectors                 reciprocal lattice vectors
    13.427660000  0.000000000 -0.000000000     0.074473140 -0.000000000 -0.000000000
     0.000000000 13.731650000 -0.000000000    -0.000000000  0.072824460 -0.000000000
     0.000000000  0.000000000 14.148060000     0.000000000  0.000000000  0.070681069
  length of vectors
    13.427660000 13.731650000 14.148060000     0.074473140  0.072824460  0.070681069

VASP's OUTCAR for VF5 gas, relaxed in r2SCAN+D4
  FREE ENERGIE OF THE ION-ELECTRON SYSTEM (eV)
  ---------------------------------------------------
  free  energy   TOTEN  =       -48.89187715 eV
  energy  without entropy=      -48.89187715  energy(sigma->0) =      -48.89187715
  Edisp (eV):   -0.02457
  in kB      -0.15842    -0.19492    -0.21795    -0.00455    -0.00470    -0.00410
  external pressure =       -0.19 kB  Pullay stress =        0.00 kB
 VOLUME and BASIS-vectors are now :
 -----------------------------------------------------------------------------
  energy-cutoff  :      600.00
  volume of cell :     2608.67
      direct lattice vectors                 reciprocal lattice vectors
    13.427660000  0.000000000  0.000000000     0.074473140 -0.000000000 -0.000000000
     0.000000000 13.731650000  0.000000000    -0.000000000  0.072824460 -0.000000000
     0.000000000  0.000000000 14.148060000    -0.000000000 -0.000000000  0.070681069
  length of vectors
    13.427660000 13.731650000 14.148060000     0.074473140  0.072824460  0.070681069

VASP's OUTCAR for VF5 gas, relaxed in r2SCAN+rVV10
  FREE ENERGIE OF THE ION-ELECTRON SYSTEM (eV)
  ---------------------------------------------------
  free  energy   TOTEN  =       -46.90267911 eV
  energy  without entropy=      -46.90267911  energy(sigma->0) =      -46.90267911
  in kB      -0.16287    -0.19773    -0.22151    -0.00442    -0.00450    -0.00316
  external pressure =       -0.19 kB  Pullay stress =        0.00 kB
 VOLUME and BASIS-vectors are now :
 -----------------------------------------------------------------------------
  energy-cutoff  :      600.00
  volume of cell :     2608.67
      direct lattice vectors                 reciprocal lattice vectors
    13.427660000  0.000000000  0.000000000     0.074473140 -0.000000000 -0.000000000
     0.000000000 13.731650000  0.000000000     0.000000000  0.072824460 -0.000000000
     0.000000000  0.000000000 14.148060000     0.000000000 -0.000000000  0.070681069
  length of vectors
    13.427660000 13.731650000 14.148060000     0.074473140  0.072824460  0.070681069

VASP's OUTCAR for CrF4 gas, relaxed in r2SCAN+D3(BJ)
  FREE ENERGIE OF THE ION-ELECTRON SYSTEM (eV)
  ---------------------------------------------------
  free  energy   TOTEN  =       -41.99343765 eV
  energy  without entropy=      -41.99343765  energy(sigma->0) =      -41.99343765
 Edisp (eV)   -0.01782
  in kB      -0.16845    -0.17560    -0.18746    -0.00096    -0.00091     0.00123
  external pressure =       -0.18 kB  Pullay stress =        0.00 kB
 VOLUME and BASIS-vectors are now :
 -----------------------------------------------------------------------------
  energy-cutoff  :      600.00
  volume of cell :     2663.53
      direct lattice vectors                 reciprocal lattice vectors
    13.549230000 -0.000000000 -0.000000000     0.073804932 -0.000000000 -0.000000000
     0.000000000 13.696170000 -0.000000000     0.000000000  0.073013112  0.000000000
     0.000000000 -0.000000000 14.353060000     0.000000000  0.000000000  0.069671554
  length of vectors
    13.549230000 13.696170000 14.353060000     0.073804932  0.073013112  0.069671554

VASP's OUTCAR for CrF4 gas, relaxed in r2SCAN+D4
  FREE ENERGIE OF THE ION-ELECTRON SYSTEM (eV)
  ---------------------------------------------------
  free  energy   TOTEN  =       -41.99596993 eV
  energy  without entropy=      -41.99596993  energy(sigma->0) =      -41.99596993
  Edisp (eV):   -0.02036
  in kB      -0.16836    -0.17593    -0.18795    -0.00100    -0.00099     0.00132
  external pressure =       -0.18 kB  Pullay stress =        0.00 kB
 VOLUME and BASIS-vectors are now :
 -----------------------------------------------------------------------------
  energy-cutoff  :      600.00
  volume of cell :     2663.53
      direct lattice vectors                 reciprocal lattice vectors
    13.549230000  0.000000000  0.000000000     0.073804932 -0.000000000 -0.000000000
     0.000000000 13.696170000 -0.000000000     0.000000000  0.073013112  0.000000000
     0.000000000 -0.000000000 14.353060000     0.000000000  0.000000000  0.069671554
  length of vectors
    13.549230000 13.696170000 14.353060000     0.073804932  0.073013112  0.069671554

VASP's OUTCAR for CrF4 gas, relaxed in r2SCAN+rVV10
  FREE ENERGIE OF THE ION-ELECTRON SYSTEM (eV)
  ---------------------------------------------------
  free  energy   TOTEN  =       -40.23670459 eV
  energy  without entropy=      -40.23670459  energy(sigma->0) =      -40.23670459
  in kB      -0.18549    -0.18927    -0.20338    -0.00131    -0.00111     0.00169
  external pressure =       -0.19 kB  Pullay stress =        0.00 kB
 VOLUME and BASIS-vectors are now :
 -----------------------------------------------------------------------------
  energy-cutoff  :      600.00
  volume of cell :     2663.53
      direct lattice vectors                 reciprocal lattice vectors
    13.549230000 -0.000000000 -0.000000000     0.073804932 -0.000000000 -0.000000000
     0.000000000 13.696170000 -0.000000000     0.000000000  0.073013112  0.000000000
     0.000000000 -0.000000000 14.353060000     0.000000000  0.000000000  0.069671554
  length of vectors
    13.549230000 13.696170000 14.353060000     0.073804932  0.073013112  0.069671554
